# The removal of one atom for F1-1: LiErAlPbBr9

Its self-consistent runs, the preliminary ones and those for corrections included. Energies and band edges depend on the cutoff and k-points, and different programs and functionals share no zero
| Program | Functional | Cutoff (eV) | Cell | Å³/atom | k-points | Energy (eV) | Pressure (GPa) | Largest force (eV/Å) |
| --- | --- | --- | --- | --- | --- | --- | --- | --- |
| VASP | r2scan+rvv10 (4f in the core) | 600 | Li1Pb2Er2Al2Br18 | 32.265 | 5 | −466.82452 | −0.049 | 0.3697 |
| VASP | r2scan+rvv10 (spin, 4f in the core) | 600 | Li1Pb2Er2Al2Br18 | 32.265 | 5 | −466.84674 | −0.026 | 0.4490 |
| VASP | r2scan+rvv10 (spin, 4f in the core) | 600 | Li1Pb2Er2Al2Br18 | 32.265 | 5 | −466.86025 | −0.033 | 0.4555 |
| VASP | r2scan+rvv10 (spin, 4f in the core) | 600 | Li1Pb2Er2Al2Br18 | 32.345 | 5 | −467.10559 | 0.004 | 0.0250 |
| VASP | r2scan+rvv10 (4f in the core) | 600 | Li1Pb2Er2Al2Br18 | 32.602 | 5 | −466.74980 | −0.032 | 0.3591 |
| VASP | r2scan+rvv10 (spin, 4f in the core) | 600 | Li1Pb2Er2Al2Br18 | 32.602 | 5 | −466.77332 | −0.014 | 0.4016 |
| VASP | r2scan+rvv10 (spin, 4f in the core) | 600 | Li1Pb2Er2Al2Br18 | 32.602 | 5 | −466.77332 | −0.014 | 0.4013 |
| VASP | r2scan+rvv10 (spin, 4f in the core) | 600 | Li1Pb2Er2Al2Br18 | 32.656 | 5 | −467.01696 | 0.005 | 0.0171 |
| VASP | r2scan+rvv10 (spin, 4f in the core) | 600 | Li1Pb2Er2Al2Br18 | 32.299 | 5 | −467.10580 | 0.003 | 0.0170 |
| VASP | r2scan+rvv10 (spin, 4f in the core) | 600 | Li1Pb2Er2Al2Br18 | 32.353 | 5 | −467.10527 | −0.013 | 0.0343 |
| VASP | r2scan+rvv10 (spin, 4f in the core) | 600 | Li1Pb2Er2Al2Br18 | 32.353 | 5 | −467.10533 | −0.011 | 0.0356 |
| VASP | r2scan+rvv10 (spin, 4f in the core) | 600 | Li1Pb2Er2Al2Br18 | 32.302 | 5 | −467.10585 | 0.001 | 0.0088 |
| VASP | r2scan+rvv10 (spin, 4f in the core) | 600 | Li1Pb2Er2Al2Br18 | 32.302 | 10 | −467.10644 | 0.016 | 0.0092 |
| VASP | r2scan+rvv10 (4f in the core) | 600 | Li2Pb2Er2Al2Br18 | 31.242 | 5 | −475.45285 | 0.007 | 0.0179 |
| VASP | r2scan+rvv10 (4f in the core) | 600 | Li2Pb2Er2Al2Br18 | 31.242 | 10 | −475.45417 | 0.026 | 0.0176 |
